# Local structure and the atoms' vibrations: K2NaCa6Ta6Tl2CuO24, polymorph F2

The nominal charges in K2NaCa6Ta6Tl2CuO24 are K +1, Na +1, Ca +2, Ta +5, Tl +1, Cu +1 and O -2.

Local structure and the atoms' vibrations of polymorph F2: near contacts, from the learned potential's harmonic phonons
Polymorph F2's values are those of ordering F2-1 (Cm, 42 atoms) alone. It stands for 100% of the weight at 300 K, which is its own and that of any other orderings that weren't calculated and are assigned to it. It is periodic, so disorder among the sites isn't included.
| Pair | Contacts in the primitive cell | Mean length (Å) | Static variance (Å²) | Thermal σ² at 20 K (Å²) | At 300 K | Range of lengths (Å) | Range of σ² at 300 K |
| --- | --- | --- | --- | --- | --- | --- | --- |
| Na–O | 4 | 2.295 | 0.0007 | 0.0054 | 0.0105 | 2.269 to 2.320 | 0.0096 to 0.0113 |
| K–O from 2.66 Å | 6 | 2.701 | 0.0029 | 0.0064 | 0.0176 | 2.660 to 2.777 | 0.0142 to 0.0197 |
| K–O from 3.15 Å | 4 | 3.173 | 0.0004 | 0.0137 | 0.0985 | 3.153 to 3.194 | 0.0932 to 0.1039 |
| Ca–O | 36 | 2.331 | 0.0033 | 0.0040 | 0.0066 | 2.267 to 2.451 | 0.0050 to 0.0102 |
| Cu–O | 2 | 1.798 | 0.0000 | 0.0020 | 0.0023 | 1.798 to 1.798 | 0.0023 to 0.0023 |
| Ta–O | 36 | 2.017 | 0.0177 | 0.0023 | 0.0034 | 1.851 to 2.234 | 0.0018 to 0.0063 |
| Tl–O from 2.37 Å | 2 | 2.368 | 0.0000 | 0.0037 | 0.0081 | 2.368 to 2.368 | 0.0081 to 0.0081 |
| Tl–O from 2.57 Å | 2 | 2.569 | 0.0000 | 0.0053 | 0.0196 | 2.569 to 2.569 | 0.0196 to 0.0196 |
| Tl–Cu | 2 | 2.934 | 0.0001 | 0.0037 | 0.0184 | 2.924 to 2.945 | 0.0179 to 0.0189 |

The atoms' vibrations in F2, where β is the reduced partition function ratio for a nominal isotope one unit heavier than the element's mean mass
| Element | Kinetic energy at 300 K (meV) | Mean force constant (N/m) | 1000 ln β per mass unit at 300 K | At 600 K |
| --- | --- | --- | --- | --- |
| O | 54.25 | 222 | 35.22 | 9.62 |
| Na | 42.41 | 69 | 5.85 | 1.50 |
| K | 39.80 | 32 | 0.98 | 0.25 |
| Ca | 43.79 | 166 | 4.72 | 1.22 |
| Cu | 42.55 | 210 | 2.26 | 0.61 |
| Ta | 42.59 | 597 | 0.81 | 0.22 |
| Tl | 39.14 | 60 | 0.07 | 0.02 |

Limits and warnings
The motion is harmonic, so the peaks are symmetric. These values have no error bar of their own.
With the force constants interpolated between the supercell's own wave vectors, F2 has imaginary modes down to 0.49i THz, which are left out of any sum that meets them. At q = (0, −2/5, 0) in the conventional cell's reciprocal axes, interpolation gives 0.49i THz, and a supercell that holds that wave vector gives 0.27 THz. So that mode is an artefact of the interpolation. False softness tends to overstate the atoms' thermal motion, and makes other values that hang on the lowest modes less sure.
For K in F2 49% of the rms force isn't harmonic at 300 K, so that element's motion is rough from there.
No separate long-range electric term is added to the phonons, so the splitting of longitudinal from transverse optical modes is missing at Γ and rough near it.

Wall time and hardware
The phonons, the pair distributions and the neutron spectra together, in the learned potential, for F2 (42 atoms in the cell): 65 s on one H100 and 20 CPU cores, both shared with up to five other calculations.
